# A comparison of methods: Lu2Cr3I12F3

The nominal charges in Lu2Cr3I12F3 are Lu +3, Cr +3, I -1 and F -1.

VASP's OUTCAR for polymorph S1, relaxed in r2SCAN+D3(BJ)
  FREE ENERGIE OF THE ION-ELECTRON SYSTEM (eV)
  ---------------------------------------------------
  free  energy   TOTEN  =      -927.23744774 eV
  energy  without entropy=     -927.23744774  energy(sigma->0) =     -927.23744774
 Edisp (eV)   -5.08807
  in kB       0.32778     0.22221    -0.13233    -0.00000    -0.00000     0.11868
  external pressure =        0.14 kB  Pullay stress =        0.00 kB
 VOLUME and BASIS-vectors are now :
 -----------------------------------------------------------------------------
  energy-cutoff  :      600.00
  volume of cell :     1381.43
      direct lattice vectors                 reciprocal lattice vectors
     0.697296036  0.000000000 -8.059328266     0.000151694 -0.000000000 -0.124066695
     0.000000000-11.760995680  0.000000000    -0.034307020 -0.085026815 -0.002968256
   -14.572734859  5.880497840 -0.017817761    -0.068614041 -0.000000000 -0.005936512
  length of vectors
     8.089437178 11.760995680 15.714489288     0.124066788  0.091735170  0.068870377

VASP's OUTCAR for polymorph S1, relaxed in r2SCAN+D4
  FREE ENERGIE OF THE ION-ELECTRON SYSTEM (eV)
  ---------------------------------------------------
  free  energy   TOTEN  =      -926.05752299 eV
  energy  without entropy=     -926.05752299  energy(sigma->0) =     -926.05752299
  Edisp (eV):   -3.85343
  in kB       1.03888     0.98141     0.50503    -0.00000    -0.00000     0.04209
  external pressure =        0.84 kB  Pullay stress =        0.00 kB
 VOLUME and BASIS-vectors are now :
 -----------------------------------------------------------------------------
  energy-cutoff  :      600.00
  volume of cell :     1400.75
      direct lattice vectors                 reciprocal lattice vectors
     0.672605742  0.000000000 -8.121916691     0.000563858 -0.000000000 -0.123076951
     0.000000000-11.787787905  0.000000000    -0.034174247 -0.084833559 -0.002830095
   -14.625351308  5.893893953 -0.067003762    -0.068348495 -0.000000000 -0.005660190
  length of vectors
     8.149719579 11.787787905 15.768429735     0.123078243  0.091502029  0.068582465

VASP's OUTCAR for polymorph S1, relaxed in r2SCAN+rVV10
  FREE ENERGIE OF THE ION-ELECTRON SYSTEM (eV)
  ---------------------------------------------------
  free  energy   TOTEN  =      -909.36968217 eV
  energy  without entropy=     -909.36968217  energy(sigma->0) =     -909.36968217
  in kB      -4.54719    -4.57267    -5.13451    -0.00000     0.00000     0.09689
  external pressure =       -4.75 kB  Pullay stress =        0.00 kB
 VOLUME and BASIS-vectors are now :
 -----------------------------------------------------------------------------
  energy-cutoff  :      600.00
  volume of cell :     1377.72
      direct lattice vectors                 reciprocal lattice vectors
     0.711258832  0.000000000 -8.055891567     0.000083746 -0.000000000 -0.124125359
    -0.000000000-11.757272123  0.000000000    -0.034373810 -0.085053743 -0.003034881
   -14.545091706  5.878636062 -0.009813412    -0.068747620 -0.000000000 -0.006069763
  length of vectors
     8.087229320 11.757272123 15.688153205     0.124125388  0.091787300  0.069015051

VASP's OUTCAR for polymorph S2, relaxed in r2SCAN+D3(BJ)
  FREE ENERGIE OF THE ION-ELECTRON SYSTEM (eV)
  ---------------------------------------------------
  free  energy   TOTEN  =      -927.12028608 eV
  energy  without entropy=     -927.12028608  energy(sigma->0) =     -927.12028608
 Edisp (eV)   -5.05792
  in kB      -1.36674    -2.78841    -0.89569    -0.88486    -0.01654     0.20175
  external pressure =       -1.68 kB  Pullay stress =        0.00 kB
 VOLUME and BASIS-vectors are now :
 -----------------------------------------------------------------------------
  energy-cutoff  :      600.00
  volume of cell :     1387.43
      direct lattice vectors                 reciprocal lattice vectors
    10.578544007  0.028537698 -0.002286943     0.094625381 -0.036707587 -0.021334732
     4.285925359 11.048700143 -0.000646782    -0.000246172  0.090603403 -0.008100390
     3.094451483  1.070756662 11.882443836     0.000018199 -0.000002133  0.084153225
  length of vectors
    10.578582747 11.850862056 12.325364957     0.103713936  0.090965123  0.084153227

VASP's OUTCAR for polymorph S2, relaxed in r2SCAN+D4
  FREE ENERGIE OF THE ION-ELECTRON SYSTEM (eV)
  ---------------------------------------------------
  free  energy   TOTEN  =      -925.95107514 eV
  energy  without entropy=     -925.95107514  energy(sigma->0) =     -925.95107514
  Edisp (eV):   -3.80495
  in kB      -1.96748    -3.85016    -1.57471    -1.00533     0.06491     0.06349
  external pressure =       -2.46 kB  Pullay stress =        0.00 kB
 VOLUME and BASIS-vectors are now :
 -----------------------------------------------------------------------------
  energy-cutoff  :      600.00
  volume of cell :     1416.59
      direct lattice vectors                 reciprocal lattice vectors
    10.677957951  0.022402570 -0.067568467     0.093597138 -0.036544923 -0.020607154
     4.319566663 11.081716708 -0.033066557    -0.000239996  0.090308449 -0.007984874
     3.049654034  1.065713870 11.961499370     0.000528051  0.000043214  0.083463080
  length of vectors
    10.678195230 11.893872151 12.390060652     0.102570027  0.090661082  0.083464761

VASP's OUTCAR for polymorph S2, relaxed in r2SCAN+rVV10
  FREE ENERGIE OF THE ION-ELECTRON SYSTEM (eV)
  ---------------------------------------------------
  free  energy   TOTEN  =      -909.26518672 eV
  energy  without entropy=     -909.26518672  energy(sigma->0) =     -909.26518672
  in kB      -1.59087    -1.26856    -1.22817    -0.02732    -0.05774     0.25866
  external pressure =       -1.36 kB  Pullay stress =        0.00 kB
 VOLUME and BASIS-vectors are now :
 -----------------------------------------------------------------------------
  energy-cutoff  :      600.00
  volume of cell :     1382.55
      direct lattice vectors                 reciprocal lattice vectors
    10.592885724  0.009285853 -0.027828578     0.094378255 -0.036556987 -0.021610539
     4.252506835 10.982444553 -0.006520072    -0.000101013  0.091088740 -0.008055800
     3.128678361  1.054162116 11.880416820     0.000221015 -0.000035640  0.084117090
  length of vectors
    10.592926348 11.777009181 12.330620011     0.103492433  0.091444325  0.084117387

VASP's OUTCAR for polymorph S3, relaxed in r2SCAN+D3(BJ)
  FREE ENERGIE OF THE ION-ELECTRON SYSTEM (eV)
  ---------------------------------------------------
  free  energy   TOTEN  =      -927.04693420 eV
  energy  without entropy=     -927.04693420  energy(sigma->0) =     -927.04693420
 Edisp (eV)   -4.99091
  in kB      -1.47948    -3.82058    -1.42094    -0.43551    -0.09717    -0.03166
  external pressure =       -2.24 kB  Pullay stress =        0.00 kB
 VOLUME and BASIS-vectors are now :
 -----------------------------------------------------------------------------
  energy-cutoff  :      600.00
  volume of cell :     1402.98
      direct lattice vectors                 reciprocal lattice vectors
    10.761938291  0.005196267  0.006717383     0.092941243 -0.017450578 -0.020431160
     2.189258154 11.659776004  0.000124280    -0.000024879  0.085769895 -0.026489475
     3.107098518  3.454811333 11.183366272    -0.000055826  0.000009529  0.089431081
  length of vectors
    10.761941642 11.863525098 12.110221456     0.096747246  0.089767298  0.089431099

VASP's OUTCAR for polymorph S3, relaxed in r2SCAN+D4
  FREE ENERGIE OF THE ION-ELECTRON SYSTEM (eV)
  ---------------------------------------------------
  free  energy   TOTEN  =      -925.88886316 eV
  energy  without entropy=     -925.88886316  energy(sigma->0) =     -925.88886316
  Edisp (eV):   -3.75396
  in kB      -2.18874    -4.32463    -2.16664    -0.46194    -0.06248     0.06036
  external pressure =       -2.89 kB  Pullay stress =        0.00 kB
 VOLUME and BASIS-vectors are now :
 -----------------------------------------------------------------------------
  energy-cutoff  :      600.00
  volume of cell :     1433.21
      direct lattice vectors                 reciprocal lattice vectors
    10.861440191 -0.008934492 -0.064288371     0.091938412 -0.017238914 -0.019636812
     2.194157466 11.700595450  0.001110044    -0.000085824  0.085484333 -0.026380111
     3.057607464  3.478434828 11.261865699     0.000524839 -0.000106834  0.088685737
  length of vectors
    10.861634124 11.904547958 12.176949178     0.095579580  0.089462220  0.088687355

VASP's OUTCAR for polymorph S3, relaxed in r2SCAN+rVV10
  FREE ENERGIE OF THE ION-ELECTRON SYSTEM (eV)
  ---------------------------------------------------
  free  energy   TOTEN  =      -909.17829511 eV
  energy  without entropy=     -909.17829511  energy(sigma->0) =     -909.17829511
  in kB      -1.60509    -3.67309    -1.37064    -0.42721    -0.06113    -0.03492
  external pressure =       -2.22 kB  Pullay stress =        0.00 kB
 VOLUME and BASIS-vectors are now :
 -----------------------------------------------------------------------------
  energy-cutoff  :      600.00
  volume of cell :     1404.98
      direct lattice vectors                 reciprocal lattice vectors
    10.779465262 -0.006908301 -0.031766928     0.092696802 -0.017394558 -0.020709624
     2.194769152 11.662356501  0.028322159    -0.000022391  0.085813950 -0.026259888
     3.138669979  3.420675077 11.175651547     0.000263549 -0.000266920  0.089487924
  length of vectors
    10.779514284 11.867113084 12.101547617     0.096561670  0.089741943  0.089488710

VASP's OUTCAR for polymorph S6, relaxed in r2SCAN+D3(BJ)
  FREE ENERGIE OF THE ION-ELECTRON SYSTEM (eV)
  ---------------------------------------------------
  free  energy   TOTEN  =      -927.00194896 eV
  energy  without entropy=     -927.00194896  energy(sigma->0) =     -927.00194896
 Edisp (eV)   -5.03112
  in kB      -3.40787    -5.32108    -2.93111    -0.05038    -0.01851    -0.11852
  external pressure =       -3.89 kB  Pullay stress =        0.00 kB
 VOLUME and BASIS-vectors are now :
 -----------------------------------------------------------------------------
  energy-cutoff  :      600.00
  volume of cell :     1397.78
      direct lattice vectors                 reciprocal lattice vectors
     8.265654832 -0.001829380  0.010762150     0.120996999 -0.000357544 -0.011157748
     0.035393083 11.800882703  0.005657270     0.000063045  0.084755541 -0.034013479
     1.338851626  5.751615612 14.334484652    -0.000090868 -0.000033181  0.069783639
  length of vectors
     8.265662041 11.800937134 15.503259530     0.121510892  0.091325913  0.069783706

VASP's OUTCAR for polymorph S6, relaxed in r2SCAN+D4
  FREE ENERGIE OF THE ION-ELECTRON SYSTEM (eV)
  ---------------------------------------------------
  free  energy   TOTEN  =      -925.84489265 eV
  energy  without entropy=     -925.84489265  energy(sigma->0) =     -925.84489265
  Edisp (eV):   -3.85037
  in kB      -1.27281    -1.31752    -1.38001     0.00374     0.05486    -0.06611
  external pressure =       -1.32 kB  Pullay stress =        0.00 kB
 VOLUME and BASIS-vectors are now :
 -----------------------------------------------------------------------------
  energy-cutoff  :      600.00
  volume of cell :     1403.69
      direct lattice vectors                 reciprocal lattice vectors
     8.258400804 -0.003749744  0.007956971     0.121098738 -0.000290541 -0.010431592
     0.027895511 11.749618372 -0.003415835     0.000071076  0.085099191 -0.033665411
     1.259816220  5.721589405 14.465653517    -0.000066595  0.000020255  0.069127054
  length of vectors
     8.258405489 11.749651983 15.607012972     0.121547550  0.091516323  0.069127089

VASP's OUTCAR for polymorph S6, relaxed in r2SCAN+rVV10
  FREE ENERGIE OF THE ION-ELECTRON SYSTEM (eV)
  ---------------------------------------------------
  free  energy   TOTEN  =      -909.13420105 eV
  energy  without entropy=     -909.13420105  energy(sigma->0) =     -909.13420105
  in kB      -1.90310    -1.67728    -1.27355    -0.02880     0.03386     0.09677
  external pressure =       -1.62 kB  Pullay stress =        0.00 kB
 VOLUME and BASIS-vectors are now :
 -----------------------------------------------------------------------------
  energy-cutoff  :      600.00
  volume of cell :     1396.44
      direct lattice vectors                 reciprocal lattice vectors
     8.273609596  0.009327567 -0.013424263     0.120848408 -0.000267073 -0.011169600
     0.024758545 11.750198689 -0.013082836    -0.000151048  0.085067421 -0.033986167
     1.339531791  5.737788970 14.355739856     0.000112869  0.000077275  0.069617131
  length of vectors
     8.273625744 11.750232056 15.517855345     0.121363788  0.091605396  0.069617265

VASP's OUTCAR for polymorph S4, relaxed in r2SCAN+D3(BJ)
  FREE ENERGIE OF THE ION-ELECTRON SYSTEM (eV)
  ---------------------------------------------------
  free  energy   TOTEN  =      -927.01558635 eV
  energy  without entropy=     -927.01558635  energy(sigma->0) =     -927.01558635
 Edisp (eV)   -5.04719
  in kB      -1.81849    -3.90198    -1.46631    -0.48709     0.01613    -0.09602
  external pressure =       -2.40 kB  Pullay stress =        0.00 kB
 VOLUME and BASIS-vectors are now :
 -----------------------------------------------------------------------------
  energy-cutoff  :      600.00
  volume of cell :     1390.92
      direct lattice vectors                 reciprocal lattice vectors
     9.171629309 -0.000380652  0.002891222     0.109036807 -0.023329492 -0.018695071
     2.471638024 11.550818449  0.001325773     0.000011004  0.086574295 -0.023508494
     3.014054763  3.565041212 13.130322248    -0.000024010 -0.000003604  0.076166083
  length of vectors
     9.171629772 11.812298808 13.935544744     0.113061028  0.089709297  0.076166087

VASP's OUTCAR for polymorph S4, relaxed in r2SCAN+D4
  FREE ENERGIE OF THE ION-ELECTRON SYSTEM (eV)
  ---------------------------------------------------
  free  energy   TOTEN  =      -925.84878591 eV
  energy  without entropy=     -925.84878591  energy(sigma->0) =     -925.84878591
  Edisp (eV):   -3.80924
  in kB      -2.02266    -4.02643    -1.61579    -0.45529     0.01340    -0.03179
  external pressure =       -2.55 kB  Pullay stress =        0.00 kB
 VOLUME and BASIS-vectors are now :
 -----------------------------------------------------------------------------
  energy-cutoff  :      600.00
  volume of cell :     1415.38
      direct lattice vectors                 reciprocal lattice vectors
     9.246063710 -0.009462628 -0.043271306     0.108046112 -0.023154507 -0.018018046
     2.480263085 11.578306599 -0.005949644    -0.000021071  0.086360912 -0.023387951
     2.968889053  3.577170446 13.206165257     0.000354014 -0.000036961  0.075652634
  length of vectors
     9.246169806 11.840984928 14.000473257     0.111958669  0.089471804  0.075653471

VASP's OUTCAR for polymorph S4, relaxed in r2SCAN+rVV10
  FREE ENERGIE OF THE ION-ELECTRON SYSTEM (eV)
  ---------------------------------------------------
  free  energy   TOTEN  =      -909.14219665 eV
  energy  without entropy=     -909.14219665  energy(sigma->0) =     -909.14219665
  in kB      -1.90966    -3.96756    -1.56487    -0.48886     0.01598    -0.10295
  external pressure =       -2.48 kB  Pullay stress =        0.00 kB
 VOLUME and BASIS-vectors are now :
 -----------------------------------------------------------------------------
  energy-cutoff  :      600.00
  volume of cell :     1390.40
      direct lattice vectors                 reciprocal lattice vectors
     9.171279359 -0.000000000 -0.000000000     0.109036042 -0.023335894 -0.018667289
     2.472022608 11.550427862  0.000000000    -0.000000000  0.086576879 -0.023511295
     3.009950005  3.564392964 13.125351655     0.000000000 -0.000000000  0.076188435
  length of vectors
     9.171279359 11.811997273 13.929808050     0.113057021  0.089712525  0.076188435

VASP's OUTCAR for polymorph S7, relaxed in r2SCAN+D3(BJ)
  FREE ENERGIE OF THE ION-ELECTRON SYSTEM (eV)
  ---------------------------------------------------
  free  energy   TOTEN  =      -926.99508752 eV
  energy  without entropy=     -926.99508752  energy(sigma->0) =     -926.99508752
 Edisp (eV)   -5.01416
  in kB      -1.38099    -3.42886    -1.08530    -0.38132    -0.12747    -0.06508
  external pressure =       -1.97 kB  Pullay stress =        0.00 kB
 VOLUME and BASIS-vectors are now :
 -----------------------------------------------------------------------------
  energy-cutoff  :      600.00
  volume of cell :     1397.95
      direct lattice vectors                 reciprocal lattice vectors
    10.743991475 -0.013346901 -0.016085834     0.093021857 -0.016825268 -0.021720614
     2.105918833 11.637793128  0.004027871     0.000067538  0.085923785 -0.026183786
     3.224894914  3.402897743 11.175146791     0.000133874 -0.000055188  0.089462455
  length of vectors
    10.744011807 11.826797506 12.118727906     0.096994539  0.089824785  0.089462573

VASP's OUTCAR for polymorph S7, relaxed in r2SCAN+D4
  FREE ENERGIE OF THE ION-ELECTRON SYSTEM (eV)
  ---------------------------------------------------
  free  energy   TOTEN  =      -925.82510926 eV
  energy  without entropy=     -925.82510926  energy(sigma->0) =     -925.82510926
  Edisp (eV):   -3.77081
  in kB      -3.06109    -4.91514    -2.73567    -0.37971    -0.09758    -0.09312
  external pressure =       -3.57 kB  Pullay stress =        0.00 kB
 VOLUME and BASIS-vectors are now :
 -----------------------------------------------------------------------------
  energy-cutoff  :      600.00
  volume of cell :     1428.14
      direct lattice vectors                 reciprocal lattice vectors
    10.850936816 -0.031970017 -0.083899256     0.091947121 -0.016599305 -0.020940764
     2.106794073 11.666231260  0.002975983     0.000051167  0.085714888 -0.026044342
     3.180835039  3.418445920 11.256742804     0.000685291 -0.000146379  0.088686453
  length of vectors
    10.851308260 11.854937449 12.186785573     0.095751374  0.089584332  0.088689222

VASP's OUTCAR for polymorph S7, relaxed in r2SCAN+rVV10
  FREE ENERGIE OF THE ION-ELECTRON SYSTEM (eV)
  ---------------------------------------------------
  free  energy   TOTEN  =      -909.11945295 eV
  energy  without entropy=     -909.11945295  energy(sigma->0) =     -909.11945295
  in kB      -0.21793    -2.71074     0.08734    -0.39951     0.00245     0.03018
  external pressure =       -0.95 kB  Pullay stress =        0.00 kB
 VOLUME and BASIS-vectors are now :
 -----------------------------------------------------------------------------
  energy-cutoff  :      600.00
  volume of cell :     1382.85
      direct lattice vectors                 reciprocal lattice vectors
    10.700237138 -0.000000000 -0.000000000     0.093455873 -0.016978152 -0.021988360
     2.111783470 11.624267003  0.000000000     0.000000000  0.086026930 -0.026272278
     3.232624594  3.395321416 11.117767347     0.000000000 -0.000000000  0.089946117
  length of vectors
    10.700237138 11.814533964 12.065770595     0.097497414  0.089949237  0.089946117

VASP's OUTCAR for polymorph S8, relaxed in r2SCAN+D3(BJ)
  FREE ENERGIE OF THE ION-ELECTRON SYSTEM (eV)
  ---------------------------------------------------
  free  energy   TOTEN  =      -927.00728568 eV
  energy  without entropy=     -927.00728568  energy(sigma->0) =     -927.00728568
 Edisp (eV)   -5.02034
  in kB      -2.30001    -5.07253    -2.69789     0.00000    -0.00000     0.11442
  external pressure =       -3.36 kB  Pullay stress =        0.00 kB
 VOLUME and BASIS-vectors are now :
 -----------------------------------------------------------------------------
  energy-cutoff  :      600.00
  volume of cell :     1398.96
      direct lattice vectors                 reciprocal lattice vectors
     0.561502564 -0.000000000 -8.141624972     0.000098010  0.000000000 -0.122818844
    -0.000000000-11.966765637 -0.000000000    -0.034822022 -0.083564768 -0.002401567
   -14.357939475  5.983382819 -0.011457733    -0.069644044  0.000000000 -0.004803133
  length of vectors
     8.160964545 11.966765637 15.554787919     0.122818883  0.090561643  0.069809476

VASP's OUTCAR for polymorph S8, relaxed in r2SCAN+D4
  FREE ENERGIE OF THE ION-ELECTRON SYSTEM (eV)
  ---------------------------------------------------
  free  energy   TOTEN  =      -925.84026811 eV
  energy  without entropy=     -925.84026811  energy(sigma->0) =     -925.84026811
  Edisp (eV):   -3.80006
  in kB       0.72875    -2.32369     0.59103     0.00000    -0.00000     0.21432
  external pressure =       -0.33 kB  Pullay stress =        0.00 kB
 VOLUME and BASIS-vectors are now :
 -----------------------------------------------------------------------------
  energy-cutoff  :      600.00
  volume of cell :     1420.32
      direct lattice vectors                 reciprocal lattice vectors
     0.536690042 -0.000000000 -8.202579545     0.000505712  0.000000000 -0.121879780
    -0.000000000-12.002468699 -0.000000000    -0.034658224 -0.083316193 -0.002267668
   -14.422674872  6.001234350 -0.059843602    -0.069316448  0.000000000 -0.004535335
  length of vectors
     8.220118454 12.002468699 15.621521867     0.121880829  0.090265845  0.069464661

VASP's OUTCAR for polymorph S8, relaxed in r2SCAN+rVV10
  FREE ENERGIE OF THE ION-ELECTRON SYSTEM (eV)
  ---------------------------------------------------
  free  energy   TOTEN  =      -909.15223437 eV
  energy  without entropy=     -909.15223437  energy(sigma->0) =     -909.15223437
  in kB      -1.09017    -1.18958    -1.71205    -0.00000    -0.00000     0.03926
  external pressure =       -1.33 kB  Pullay stress =        0.00 kB
 VOLUME and BASIS-vectors are now :
 -----------------------------------------------------------------------------
  energy-cutoff  :      600.00
  volume of cell :     1387.93
      direct lattice vectors                 reciprocal lattice vectors
     0.565796460 -0.000000000 -8.128725221    -0.000039273  0.000000000 -0.123023253
    -0.000000000-11.883749976 -0.000000000    -0.034799809 -0.084148522 -0.002422226
   -14.368214077  5.941874988  0.004586795    -0.069599619  0.000000000 -0.004844452
  length of vectors
     8.148392439 11.883749976 15.548359244     0.123023259  0.091092633  0.069768013

VASP's OUTCAR for polymorph S13, relaxed in r2SCAN+D3(BJ)
  FREE ENERGIE OF THE ION-ELECTRON SYSTEM (eV)
  ---------------------------------------------------
  free  energy   TOTEN  =      -926.97783525 eV
  energy  without entropy=     -926.97783525  energy(sigma->0) =     -926.97783525
 Edisp (eV)   -4.97450
  in kB      -3.06667    -3.55619    -5.41708    -0.24398    -0.64939    -0.44579
  external pressure =       -4.01 kB  Pullay stress =        0.00 kB
 VOLUME and BASIS-vectors are now :
 -----------------------------------------------------------------------------
  energy-cutoff  :      600.00
  volume of cell :     1408.27
      direct lattice vectors                 reciprocal lattice vectors
    10.741880739 -0.024307290  0.026068870     0.093062056 -0.025166094 -0.010481118
     3.139282862 11.628142707 -0.046446405     0.000261282  0.085817295 -0.027645031
     2.246437978  3.619197581 11.256152929    -0.000214450  0.000412393  0.088750502
  length of vectors
    10.741939874 12.044540546 12.035200600     0.096972844  0.090160546  0.088751719

VASP's OUTCAR for polymorph S13, relaxed in r2SCAN+D4
  FREE ENERGIE OF THE ION-ELECTRON SYSTEM (eV)
  ---------------------------------------------------
  free  energy   TOTEN  =      -925.81771049 eV
  energy  without entropy=     -925.81771049  energy(sigma->0) =     -925.81771049
  Edisp (eV):   -3.82189
  in kB      -1.58230    -1.64533    -3.78028    -0.07978    -0.69722    -0.44660
  external pressure =       -2.34 kB  Pullay stress =        0.00 kB
 VOLUME and BASIS-vectors are now :
 -----------------------------------------------------------------------------
  energy-cutoff  :      600.00
  volume of cell :     1407.47
      direct lattice vectors                 reciprocal lattice vectors
    10.817263372 -0.051960611 -0.001231178     0.092323151 -0.025089742 -0.010135186
     3.132048341 11.527562555 -0.006215330     0.000412898  0.086621329 -0.027993869
     2.224196685  3.631686176 11.270319466     0.000010313  0.000045029  0.088712084
  length of vectors
    10.817388238 11.945478805 12.048082679     0.096206972  0.091033411  0.088712096

VASP's OUTCAR for polymorph S13, relaxed in r2SCAN+rVV10
  FREE ENERGIE OF THE ION-ELECTRON SYSTEM (eV)
  ---------------------------------------------------
  free  energy   TOTEN  =      -909.12372528 eV
  energy  without entropy=     -909.12372528  energy(sigma->0) =     -909.12372528
  in kB      -1.09528    -1.07877    -3.25795    -0.15876    -0.72798    -0.38993
  external pressure =       -1.81 kB  Pullay stress =        0.00 kB
 VOLUME and BASIS-vectors are now :
 -----------------------------------------------------------------------------
  energy-cutoff  :      600.00
  volume of cell :     1379.74
      direct lattice vectors                 reciprocal lattice vectors
    10.738539932 -0.000000000  0.000000000     0.093122529 -0.025768221 -0.010165622
     3.164182295 11.434885575 -0.000000000     0.000000000  0.087451684 -0.028128543
     2.226649447  3.614081001 11.236183427     0.000000000  0.000000000  0.088998191
  length of vectors
    10.738539932 11.864596820 12.011301646     0.097155270  0.091864095  0.088998191

VASP's OUTCAR for polymorph S5, relaxed in r2SCAN+D3(BJ)
  FREE ENERGIE OF THE ION-ELECTRON SYSTEM (eV)
  ---------------------------------------------------
  free  energy   TOTEN  =      -926.99974209 eV
  energy  without entropy=     -926.99974209  energy(sigma->0) =     -926.99974209
 Edisp (eV)   -5.03254
  in kB      -1.08138    -2.51496    -0.44975    -0.91901     0.00693     0.15125
  external pressure =       -1.35 kB  Pullay stress =        0.00 kB
 VOLUME and BASIS-vectors are now :
 -----------------------------------------------------------------------------
  energy-cutoff  :      600.00
  volume of cell :     1395.28
      direct lattice vectors                 reciprocal lattice vectors
    10.594385185 -0.001343813 -0.011905793     0.094361064 -0.037064817 -0.021227565
     4.316514776 10.993122203 -0.006931450     0.000003665  0.090960112 -0.007005115
     3.056367883  0.922185692 11.976007595     0.000093810  0.000015798  0.083475124
  length of vectors
    10.594391960 11.810210990 12.394215143     0.103578090  0.091229456  0.083475178

VASP's OUTCAR for polymorph S5, relaxed in r2SCAN+D4
  FREE ENERGIE OF THE ION-ELECTRON SYSTEM (eV)
  ---------------------------------------------------
  free  energy   TOTEN  =      -925.83028291 eV
  energy  without entropy=     -925.83028291  energy(sigma->0) =     -925.83028291
  Edisp (eV):   -3.80579
  in kB      -2.42353    -3.90078    -2.00124    -0.88055    -0.09008     0.12946
  external pressure =       -2.78 kB  Pullay stress =        0.00 kB
 VOLUME and BASIS-vectors are now :
 -----------------------------------------------------------------------------
  energy-cutoff  :      600.00
  volume of cell :     1417.25
      direct lattice vectors                 reciprocal lattice vectors
    10.664739073 -0.017156530 -0.060036800     0.093591477 -0.036801773 -0.020652711
     4.328747668 11.019326002 -0.019214981     0.000106372  0.090695621 -0.007022191
     3.020926337  0.928328194 12.035651399     0.000467027 -0.000038780  0.082972256
  length of vectors
    10.664921859 11.839086583 12.443660786     0.102665815  0.090967126  0.082973579

VASP's OUTCAR for polymorph S5, relaxed in r2SCAN+rVV10
  FREE ENERGIE OF THE ION-ELECTRON SYSTEM (eV)
  ---------------------------------------------------
  free  energy   TOTEN  =      -909.13176181 eV
  energy  without entropy=     -909.13176181  energy(sigma->0) =     -909.13176181
  in kB      -1.74216    -3.13965    -1.11127    -0.88417     0.01064     0.09279
  external pressure =       -2.00 kB  Pullay stress =        0.00 kB
 VOLUME and BASIS-vectors are now :
 -----------------------------------------------------------------------------
  energy-cutoff  :      600.00
  volume of cell :     1389.34
      direct lattice vectors                 reciprocal lattice vectors
    10.571014101  0.026474344 -0.009031178     0.094672300 -0.036855678 -0.021427264
     4.280856159 11.001799985 -0.009347963    -0.000233901  0.090979212 -0.007082025
     3.071064893  0.938476400 11.954703959     0.000071337  0.000043298  0.083627356
  length of vectors
    10.571051111 11.805313200 12.378494427     0.103828286  0.091254736  0.083627398

VASP's OUTCAR for polymorph S15, relaxed in r2SCAN+D3(BJ)
  FREE ENERGIE OF THE ION-ELECTRON SYSTEM (eV)
  ---------------------------------------------------
  free  energy   TOTEN  =      -927.00203041 eV
  energy  without entropy=     -927.00203041  energy(sigma->0) =     -927.00203041
 Edisp (eV)   -5.05956
  in kB      -1.96070    -2.04136    -1.98309     0.00000    -0.00000    -0.00841
  external pressure =       -2.00 kB  Pullay stress =        0.00 kB
 VOLUME and BASIS-vectors are now :
 -----------------------------------------------------------------------------
  energy-cutoff  :      600.00
  volume of cell :     1385.94
      direct lattice vectors                 reciprocal lattice vectors
     2.515030168 -0.000000000-10.922152278     0.000400973  0.000000000 -0.091464715
    -0.000000000-11.934271035 -0.000000000    -0.047025027 -0.083792298 -0.010828393
   -10.621913445  5.967135517 -0.046565530    -0.094050055  0.000000000 -0.021656787
  length of vectors
    11.207978727 11.934271035 12.183346004     0.091465593  0.096694139  0.096511291

VASP's OUTCAR for polymorph S15, relaxed in r2SCAN+rVV10
  FREE ENERGIE OF THE ION-ELECTRON SYSTEM (eV)
  ---------------------------------------------------
  free  energy   TOTEN  =      -909.12530165 eV
  energy  without entropy=     -909.12530165  energy(sigma->0) =     -909.12530165
  in kB      -2.42472    -2.68749    -2.45097     0.00000    -0.00000     0.00131
  external pressure =       -2.52 kB  Pullay stress =        0.00 kB
 VOLUME and BASIS-vectors are now :
 -----------------------------------------------------------------------------
  energy-cutoff  :      600.00
  volume of cell :     1364.96
      direct lattice vectors                 reciprocal lattice vectors
     2.518240059 -0.000000000-10.876012015    -0.000203206  0.000000000 -0.091992517
    -0.000000000-11.918279977 -0.000000000    -0.047482361 -0.083904725 -0.010994102
   -10.535614765  5.959139988  0.023272492    -0.094964721  0.000000000 -0.021988204
  length of vectors
    11.163743563 11.918279977 12.104175705     0.091992741  0.097033230  0.097477071

VASP's OUTCAR for polymorph S699, relaxed in r2SCAN+D3(BJ)
  FREE ENERGIE OF THE ION-ELECTRON SYSTEM (eV)
  ---------------------------------------------------
  free  energy   TOTEN  =      -926.20808943 eV
  energy  without entropy=     -926.20808943  energy(sigma->0) =     -926.20808943
 Edisp (eV)   -5.59316
  in kB      -0.33176    -3.92349    -0.25411     0.04328     0.02973    -0.01241
  external pressure =       -1.50 kB  Pullay stress =        0.00 kB
 VOLUME and BASIS-vectors are now :
 -----------------------------------------------------------------------------
  energy-cutoff  :      600.00
  volume of cell :     1254.57
      direct lattice vectors                 reciprocal lattice vectors
     6.958626834 -0.001529186  0.004207716     0.143700062  0.000823870  0.010967989
    -0.069484328 12.114575990  0.000370971     0.000011142  0.082544901  0.011572952
    -1.123862629 -2.086234612 14.881298201    -0.000040632 -0.000002291  0.067195049
  length of vectors
     6.958628275 12.114775261 15.068791531     0.144120378  0.083352229  0.067195061

VASP's OUTCAR for polymorph S699, relaxed in r2SCAN+D4
  FREE ENERGIE OF THE ION-ELECTRON SYSTEM (eV)
  ---------------------------------------------------
  free  energy   TOTEN  =      -924.87306012 eV
  energy  without entropy=     -924.87306012  energy(sigma->0) =     -924.87306012
  Edisp (eV):   -4.22390
  in kB      -1.37257    -4.75351    -1.40068     0.05482     0.04646    -0.00095
  external pressure =       -2.51 kB  Pullay stress =        0.00 kB
 VOLUME and BASIS-vectors are now :
 -----------------------------------------------------------------------------
  energy-cutoff  :      600.00
  volume of cell :     1266.52
      direct lattice vectors                 reciprocal lattice vectors
     6.981904285 -0.007845209  0.012169179     0.143209693  0.000956997  0.010776283
    -0.080691542 12.156649387 -0.007243785     0.000072233  0.082266896  0.011592880
    -1.108756204 -2.101702478 14.921281465    -0.000116761  0.000039157  0.067015212
  length of vectors
     6.981919297 12.156919343 15.109306211     0.143617758  0.083079734  0.067015325

VASP's OUTCAR for polymorph S699, relaxed in r2SCAN+rVV10
  FREE ENERGIE OF THE ION-ELECTRON SYSTEM (eV)
  ---------------------------------------------------
  free  energy   TOTEN  =      -908.45230105 eV
  energy  without entropy=     -908.45230105  energy(sigma->0) =     -908.45230105
  in kB      -1.67887    -5.33910    -1.23592     0.04924     0.02341    -0.13256
  external pressure =       -2.75 kB  Pullay stress =        0.00 kB
 VOLUME and BASIS-vectors are now :
 -----------------------------------------------------------------------------
  energy-cutoff  :      600.00
  volume of cell :     1252.75
      direct lattice vectors                 reciprocal lattice vectors
     6.960747327 -0.003621167  0.010849460     0.143645524  0.000736448  0.011287973
    -0.060517808 12.104896883 -0.019623743     0.000025134  0.082629889  0.011453579
    -1.157904487 -2.060740793 14.869403744    -0.000104778  0.000108513  0.067259072
  length of vectors
     6.960756724 12.105064066 15.056113812     0.144090240  0.083419923  0.067259241

VASP's OUTCAR for CrI3, relaxed in r2SCAN+D3(BJ)
  FREE ENERGIE OF THE ION-ELECTRON SYSTEM (eV)
  ---------------------------------------------------
  free  energy   TOTEN  =      -187.54060496 eV
  energy  without entropy=     -187.54060496  energy(sigma->0) =     -187.54060496
 Edisp (eV)   -1.33343
  in kB      -2.65655    -2.65655    -2.83706     0.00002     0.00000    -0.00000
  external pressure =       -2.72 kB  Pullay stress =        0.00 kB
 VOLUME and BASIS-vectors are now :
 -----------------------------------------------------------------------------
  energy-cutoff  :      600.00
  volume of cell :      274.17
      direct lattice vectors                 reciprocal lattice vectors
    -6.896757598 -0.000000000 -0.000000000    -0.144995672 -0.083713290  0.100162817
     3.448378799 -5.972767283  0.000000000     0.000000000 -0.167426580  0.050081409
     3.448378799  1.990922428  6.655829811    -0.000000000  0.000000000  0.150244226
  length of vectors
     6.896757598  6.896757598  7.755975692     0.195100614  0.174756423  0.150244226

VASP's OUTCAR for CrI3, relaxed in r2SCAN+D4
  FREE ENERGIE OF THE ION-ELECTRON SYSTEM (eV)
  ---------------------------------------------------
  free  energy   TOTEN  =      -187.25235445 eV
  energy  without entropy=     -187.25235445  energy(sigma->0) =     -187.25235445
  Edisp (eV):   -1.02592
  in kB      -2.65408    -2.65408    -2.73886     0.00002     0.00000    -0.00000
  external pressure =       -2.68 kB  Pullay stress =        0.00 kB
 VOLUME and BASIS-vectors are now :
 -----------------------------------------------------------------------------
  energy-cutoff  :      600.00
  volume of cell :      278.61
      direct lattice vectors                 reciprocal lattice vectors
    -6.919296308 -0.000000000 -0.000000000    -0.144523367 -0.083440605  0.099211508
     3.459648154 -5.992286379  0.000000000     0.000000000 -0.166881210  0.049605754
     3.459648154  1.997428793  6.719650585    -0.000000000  0.000000000  0.148817262
  length of vectors
     6.919296308  6.919296308  7.817454260     0.194144950  0.174097872  0.148817262

VASP's OUTCAR for CrI3, relaxed in r2SCAN+rVV10
  FREE ENERGIE OF THE ION-ELECTRON SYSTEM (eV)
  ---------------------------------------------------
  free  energy   TOTEN  =      -184.16892631 eV
  energy  without entropy=     -184.16892631  energy(sigma->0) =     -184.16892631
  in kB      -3.33455    -3.33455    -2.98029    -0.00003     0.00000    -0.00000
  external pressure =       -3.22 kB  Pullay stress =        0.00 kB
 VOLUME and BASIS-vectors are now :
 -----------------------------------------------------------------------------
  energy-cutoff  :      600.00
  volume of cell :      274.77
      direct lattice vectors                 reciprocal lattice vectors
    -6.906113778 -0.000000000 -0.000000000    -0.144799236 -0.083599878  0.100217392
     3.453056889 -5.980869973  0.000000000     0.000000000 -0.167199756  0.050108696
     3.453056889  1.993623324  6.652205310    -0.000000000  0.000000000  0.150326088
  length of vectors
     6.906113778  6.906113778  7.755641258     0.194934050  0.174546956  0.150326088

VASP's OUTCAR for LuF3, relaxed in r2SCAN+D3(BJ)
  FREE ENERGIE OF THE ION-ELECTRON SYSTEM (eV)
  ---------------------------------------------------
  free  energy   TOTEN  =      -260.84071525 eV
  energy  without entropy=     -260.84071525  energy(sigma->0) =     -260.84071525
 Edisp (eV)   -1.14110
  in kB      -5.69856    -5.43940    -5.69163     0.00000     0.00000     0.00000
  external pressure =       -5.61 kB  Pullay stress =        0.00 kB
 VOLUME and BASIS-vectors are now :
 -----------------------------------------------------------------------------
  energy-cutoff  :      600.00
  volume of cell :      182.90
      direct lattice vectors                 reciprocal lattice vectors
     0.000000000  0.000000000  4.365955018     0.000000000  0.000000000  0.229044962
     6.200832499  0.000000000  0.000000000     0.161268668  0.000000000  0.000000000
     0.000000000  6.756102269  0.000000000     0.000000000  0.148014337  0.000000000
  length of vectors
     4.365955018  6.200832499  6.756102269     0.229044962  0.161268668  0.148014337

VASP's OUTCAR for LuF3, relaxed in r2SCAN+D4
  FREE ENERGIE OF THE ION-ELECTRON SYSTEM (eV)
  ---------------------------------------------------
  free  energy   TOTEN  =      -260.49645538 eV
  energy  without entropy=     -260.49645538  energy(sigma->0) =     -260.49645538
  Edisp (eV):   -0.79152
  in kB      -4.16938    -3.50380    -4.32837     0.00000     0.00000     0.00000
  external pressure =       -4.00 kB  Pullay stress =        0.00 kB
 VOLUME and BASIS-vectors are now :
 -----------------------------------------------------------------------------
  energy-cutoff  :      600.00
  volume of cell :      183.51
      direct lattice vectors                 reciprocal lattice vectors
     0.000000000  0.000000000  4.382961882     0.000000000  0.000000000  0.228156216
     6.193674433  0.000000000  0.000000000     0.161455048  0.000000000  0.000000000
     0.000000000  6.760032840  0.000000000     0.000000000  0.147928275  0.000000000
  length of vectors
     4.382961882  6.193674433  6.760032840     0.228156216  0.161455048  0.147928275

VASP's OUTCAR for LuF3, relaxed in r2SCAN+rVV10
  FREE ENERGIE OF THE ION-ELECTRON SYSTEM (eV)
  ---------------------------------------------------
  free  energy   TOTEN  =      -253.97349344 eV
  energy  without entropy=     -253.97349344  energy(sigma->0) =     -253.97349344
  in kB      -3.11497    -2.94211    -3.04389     0.00000     0.00000     0.00000
  external pressure =       -3.03 kB  Pullay stress =        0.00 kB
 VOLUME and BASIS-vectors are now :
 -----------------------------------------------------------------------------
  energy-cutoff  :      600.00
  volume of cell :      181.62
      direct lattice vectors                 reciprocal lattice vectors
     0.000000000  0.000000000  4.338694941     0.000000000  0.000000000  0.230484054
     6.207671189  0.000000000  0.000000000     0.161091007  0.000000000  0.000000000
     0.000000000  6.743528384  0.000000000     0.000000000  0.148290323  0.000000000
  length of vectors
     4.338694941  6.207671189  6.743528384     0.230484054  0.161091007  0.148290323

VASP's OUTCAR for LuI3, relaxed in r2SCAN+D3(BJ)
  FREE ENERGIE OF THE ION-ELECTRON SYSTEM (eV)
  ---------------------------------------------------
  free  energy   TOTEN  =      -237.09922552 eV
  energy  without entropy=     -237.09922552  energy(sigma->0) =     -237.09922552
 Edisp (eV)   -1.12491
  in kB      -0.25584    -0.25584    -0.32355     0.00000    -0.00000     0.00000
  external pressure =       -0.28 kB  Pullay stress =        0.00 kB
 VOLUME and BASIS-vectors are now :
 -----------------------------------------------------------------------------
  energy-cutoff  :      600.00
  volume of cell :      329.93
      direct lattice vectors                 reciprocal lattice vectors
    -3.698901494  6.406685320  0.000000000    -0.135175268  0.078043477  0.047883729
     3.698901494  6.406685320  0.000000000     0.135175268  0.078043477  0.047883729
    -0.000000000  4.271123547 -6.961306855     0.000000000  0.000000000 -0.143651188
  length of vectors
     7.397802988  7.397802988  8.167146961     0.163266619  0.163266619  0.143651188

VASP's OUTCAR for LuI3, relaxed in r2SCAN+D4
  FREE ENERGIE OF THE ION-ELECTRON SYSTEM (eV)
  ---------------------------------------------------
  free  energy   TOTEN  =      -236.79158611 eV
  energy  without entropy=     -236.79158611  energy(sigma->0) =     -236.79158611
  Edisp (eV):   -0.80125
  in kB      -0.17725    -0.17725    -0.18218     0.00000     0.00000    -0.00000
  external pressure =       -0.18 kB  Pullay stress =        0.00 kB
 VOLUME and BASIS-vectors are now :
 -----------------------------------------------------------------------------
  energy-cutoff  :      600.00
  volume of cell :      335.42
      direct lattice vectors                 reciprocal lattice vectors
    -3.714343775  6.433432136  0.000000000    -0.134613280  0.077719014  0.047495030
     3.714343775  6.433432136  0.000000000     0.134613280  0.077719014  0.047495030
    -0.000000000  4.288954757 -7.018278236     0.000000000  0.000000000 -0.142485089
  length of vectors
     7.428687551  7.428687551  8.225044821     0.162532330  0.162532330  0.142485089

VASP's OUTCAR for LuI3, relaxed in r2SCAN+rVV10
  FREE ENERGIE OF THE ION-ELECTRON SYSTEM (eV)
  ---------------------------------------------------
  free  energy   TOTEN  =      -232.99902479 eV
  energy  without entropy=     -232.99902479  energy(sigma->0) =     -232.99902479
  in kB      -0.40291    -0.40291    -0.33821     0.00001     0.00000     0.00000
  external pressure =       -0.38 kB  Pullay stress =        0.00 kB
 VOLUME and BASIS-vectors are now :
 -----------------------------------------------------------------------------
  energy-cutoff  :      600.00
  volume of cell :      326.90
      direct lattice vectors                 reciprocal lattice vectors
    -3.690187515  6.391592265  0.000000000    -0.135494470  0.078227768  0.048100016
     3.690187515  6.391592265  0.000000000     0.135494470  0.078227768  0.048100016
    -0.000000000  4.261061510 -6.930004649    -0.000000000  0.000000000 -0.144300047
  length of vectors
     7.380375030  7.380375030  8.135208026     0.163682457  0.163682457  0.144300047
